# Tests for magnetic moments: Co12PbO19

The nominal charges in Co12PbO19 are Co +3, Pb +2 and O -2.

Our DFT code, spin-polarised r²SCAN+U with U in eV of Co 6.73, polymorph S6, seeded moments: last state (some lines and columns)
Crystal: 64 atoms, lattice volume = 602.600 Å³
Starting moments: Σ|m| = 22.48 μB on 18 of 64 sites
SCF iter   1: dr2=1.29e3  M=18.480 μB ∫|m|=22.700 μB
SCF iter   2: dr2=8.24e1  M=21.594 μB ∫|m|=24.618 μB
SCF iter  26: F=-168518.013625 eV  dr2=3.81e-5  M=20.806 μB ∫|m|=27.381 μB
SCF iter  51: F=-168518.024657 eV  dr2=4.03e-7  M=20.792 μB ∫|m|=27.582 μB
SCF converged after 51 iterations
Magnetization: 20.7921 μB (342.3961 up, 321.6039 down)
Absolute magnetization: 28.9577 μB (∫|ρ↑−ρ↓|, with the PAW one-centre terms)
E sigma→0 (E₀):  -168518.014659 eV

